# A search for the first reaction for S1: Cs2SrRhCl7

Its self-consistent runs, the preliminary ones and those for corrections included. Energies and band edges depend on the cutoff and k-points, and different programs and functionals share no zero
| Program | Functional | Cutoff (eV) | Cell | Å³/atom | k-points | Energy (eV) | Pressure (GPa) | Largest force (eV/Å) |
| --- | --- | --- | --- | --- | --- | --- | --- | --- |
| VASP | r2scan+rvv10 (spin) | 500 | Cs6Rh4Cl18 | 29.242 | 3 | −397.19080 |  | 0.3957 |
| VASP | r2scan+rvv10 | 600 | Cs6Rh4Cl18 | 27.914 | 3 | −397.41655 | 0.009 | 0.0107 |
| VASP | r2scan+rvv10 | 600 | Cs6Rh4Cl18 | 27.914 | 10 | −397.41711 | 0.053 | 0.0110 |
| VASP | r2scan+rvv10 (spin) | 500 | Sr8Cs4Cl20 | 29.747 | 5 | −465.35392 |  | 0.0414 |
| VASP | r2scan+rvv10 | 600 | Sr8Cs4Cl20 | 28.901 | 3 | −465.44732 | 0.005 | 0.0069 |
| VASP | r2scan+rvv10 | 600 | Sr8Cs4Cl20 | 28.901 | 11 | −465.45145 | 0.061 | 0.0065 |
| VASP | r2scan+rvv10 (spin) | 500 | Si10O16 | 19.037 | 7 | −242.55733 |  | 0.3786 |
| VASP | r2scan+rvv10 | 600 | Si10O16 | 17.382 | 6 | −242.94655 | 0.156 | 0.3743 |
| VASP | r2scan+rvv10 | 600 | Si10O16 | 17.151 | 7 | −242.96281 | 0.020 | 0.0157 |
| VASP | r2scan+rvv10 | 600 | Si10O16 | 17.151 | 26 | −242.96298 | 0.024 | 0.0157 |
| VASP | r2scan+rvv10 (spin) | 500 | Si12O26 | 24.976 | 4 | −353.94019 |  | 2.5350 |
| VASP | r2scan+rvv10 (spin) | 600 | Si12O26 | 21.030 | 4 | −354.52087 | 0.028 | 0.0245 |
| VASP | r2scan+rvv10 (spin) | 600 | Si12O26 | 21.027 | 4 | −354.51934 | 0.003 | 0.0065 |
| VASP | r2scan+rvv10 | 500 | Si12O26 | 21.027 | 4 | −350.92903 |  | 1.9195 |
| VASP | r2scan+rvv10 (spin) | 500 | Si12O26 | 21.027 | 4 | −354.54763 |  | 0.0106 |
| VASP | r2scan+rvv10 (spin) | 500 | Si12O26 | 21.027 | 4 | −354.54272 |  | 0.0195 |
| VASP | r2scan+rvv10 (spin) | 500 | Si12O26 | 21.027 | 4 | −354.54369 |  | 0.0127 |
| VASP | r2scan+rvv10 (spin) | 500 | Si12O26 | 21.027 | 4 | −354.54488 |  | 0.0117 |
| VASP | r2scan+rvv10 (spin) | 600 | Si12O26 | 21.027 | 13 | −354.51941 | −0.008 | 0.0065 |
| VASP | r2scan+rvv10 (spin) | 500 | Si12O26 | 24.976 | 7 | −353.94163 |  | 2.5230 |
| VASP | r2scan+rvv10 (spin) | 500 | Si12O26 | 24.976 | 7 | −353.94156 |  | 2.5224 |
| VASP | r2scan+rvv10 (spin) | 500 | Si12O26 | 24.976 | 7 | −353.94225 |  | 2.5099 |
| VASP | r2scan+rvv10 (spin) | 500 | Si12O26 | 24.976 | 7 | −353.94192 |  | 2.5092 |
| VASP | r2scan+rvv10 (spin) | 600 | Si12O26 | 21.178 | 4 | −354.51584 | −0.046 | 0.0321 |
| VASP | r2scan+rvv10 (spin) | 600 | Si12O26 | 20.989 | 4 | −354.51554 | 0.028 | 0.0128 |
| VASP | r2scan+rvv10 (spin) | 500 | Si3O6 | 12.652 | 13 | −88.07432 |  | 0.0494 |
| VASP | r2scan+rvv10 | 600 | Si3O6 | 12.206 | 7 | −88.09408 | −0.076 | 0.0245 |
| VASP | r2scan+rvv10 | 600 | Si3O6 | 12.206 | 27 | −88.09413 | −0.072 | 0.0242 |
| VASP | r2scan+rvv10 (spin) | 500 | Si3O6 | 12.651 | 13 | −88.07486 |  | 0.0478 |
| VASP | r2scan+rvv10 | 600 | Si3O6 | 12.202 | 7 | −88.09402 | −0.085 | 0.0251 |
| VASP | r2scan+rvv10 | 600 | Si3O6 | 12.202 | 27 | −88.09407 | −0.088 | 0.0248 |
| VASP | r2scan+rvv10 (spin) | 500 | Si6O12 | 12.727 | 9 | −176.09849 |  | 0.1143 |
| VASP | r2scan+rvv10 | 600 | Si6O12 | 12.127 | 9 | −176.16786 | 0.059 | 0.0090 |
| VASP | r2scan+rvv10 | 600 | Si6O12 | 12.127 | 35 | −176.16779 | 0.036 | 0.0101 |
| VASP | r2scan+rvv10 (spin) | 500 | Sr1Cl2 | 28.430 | 8 | −39.74294 |  | 0.0000 |
| VASP | r2scan+rvv10 | 600 | Sr1Cl2 | 27.998 | 8 | −39.74831 | −0.010 | 0.0000 |
| VASP | r2scan+rvv10 | 600 | Sr1Cl2 | 27.998 | 16 | −39.74834 | 0.054 | 0.0000 |
| VASP | r2scan+rvv10 (spin) | 500 | Si8Cl8O12 | 22.863 | 6 | −252.96964 |  | 0.0405 |
| VASP | r2scan+rvv10 | 600 | Si8Cl8O12 | 19.213 | 4 | −253.33330 | 0.009 | 0.0055 |
| VASP | r2scan+rvv10 | 600 | Si8Cl8O12 | 19.232 | 4 | −253.33464 | −0.003 | 0.0051 |
| VASP | r2scan+rvv10 | 600 | Si8Cl8O12 | 19.232 | 12 | −253.33525 | 0.003 | 0.0053 |
| VASP | r2scan+rvv10 (spin) | 500 | Sr10Cl20 | 27.607 | 5 | −397.52460 |  | 0.0449 |
| VASP | r2scan+rvv10 | 600 | Sr10Cl20 | 26.909 | 3 | −397.60434 | 0.050 | 0.0081 |
| VASP | r2scan+rvv10 | 600 | Sr10Cl20 | 26.909 | 8 | −397.60820 | 0.094 | 0.0077 |
